# The study of a defect in HSE06 for S1: Dy5Al2N3F12

Its self-consistent runs, the preliminary ones and those for corrections included. Energies and band edges depend on the cutoff and k-points, and different programs and functionals share no zero. A gap that is reported also takes in k-points off these meshes
| Program | Functional | Cutoff (eV) | Cell | Å³/atom | k-points | Energy (eV) | Band edges on its mesh (eV) | Pressure (GPa) | Largest force (eV/Å) |
| --- | --- | --- | --- | --- | --- | --- | --- | --- | --- |
| VASP | r2scan (4f in the core) | 600 | Dy10Al4N6F24 | 13.227 | 13 | −636.02704 |  | 1.111 | 0.0651 |
| VASP | r2scan (4f in the core) | 600 | Dy10Al4N6F24 | 13.227 | 43 | −636.02707 |  | 1.110 | 0.0651 |
| VASP | r2scan (4f in the core) | 600 | Dy10Al4N6F24 | 13.227 | 43 | −636.02706 |  | 1.121 | 0.0666 |
| Our DFT code | hse06 (4f in the core) | 500 | Dy10Al4N6F24 | 13.227 | 6 | −85227.04589 | 7.0822 12.3068 |  |  |
| VASP | r2scan (4f in the core) | 600 | Dy10Al4N6F24 | 13.227 | 22 | −636.02714 |  | 1.110 | 0.0651 |
| VASP | r2scan (4f in the core) | 420 | Dy10Al4N6F24 | 13.227 | 22 | −636.28571 |  | −3.772 | 0.0513 |
| VASP | r2scan+rvv10 (4f in the core) | 420 | Dy10Al4N6F24 | 13.227 | 22 | −626.85145 |  | −4.852 | 0.0507 |
| VASP | hse06 (4f in the core) | 420 | Dy10Al4N6F24 | 13.227 | 2 | −359.86032 |  |  |  |
| Our DFT code | hse06 (4f in the core) | 500 | Dy10Al4N6F24 | 13.227 | 2 | −85226.96401 | 7.0845 12.3140 |  |  |
| Our DFT code | pbesol (4f in the core) | 500 | Dy10Al4N6F24 | 13.227 | 13 | −102484.11970 | 7.5851 11.2711 | 0.004 | 0.2492 |
| Our DFT code | pbesol (4f in the core) | 500 | Dy10Al4N6F24 | 13.227 | 43 | −102484.11965 | 7.5851 11.2711 | 0.004 | 0.2492 |
| Our DFT code | pbesol (4f in the core) | 500 | Dy10Al4N6F24 | 13.227 | 43 | −102484.11965 | 7.5851 11.2711 |  |  |
| Our DFT code | pbesol (4f in the core) | 500 | Dy10Al4N6F24 | 13.227 | 13 | −102484.11970 | 7.5850 11.2711 |  |  |

Its other runs
| Program | Run | Functional | Cutoff or basis | Atoms | k-mesh | Charge | Energy (eV) | Levels round the gap (eV) |
| --- | --- | --- | --- | --- | --- | --- | --- | --- |
| VASP | supercell | pbesol | 420 eV | 88 | one point |  | −624.53704 | 2.257 2.365 6.475 6.779 |
| VASP | supercell | pbesol | 420 eV | 88 | one point | -1 | −621.99128 | 2.399 2.502 6.492 6.747 |
| VASP | supercell | pbesol | 420 eV | 88 | one point | -1 | −623.00767 | 2.242 2.375 6.463 6.759 |
| VASP | supercell | pbesol | 420 eV | 88 | one point | -1 | −623.10755 | 2.315 2.408 6.484 6.762 |
| VASP | supercell | pbesol | 420 eV | 88 | one point | +1 | −627.65305 | 2.006 2.108 2.151 6.509 |
| VASP | supercell | pbesol | 420 eV | 88 | one point | +1 | −627.65073 | 1.995 2.094 2.142 6.507 |
| VASP | supercell | pbesol | 420 eV | 88 | one point | +1 | −627.65095 | 1.996 2.094 2.140 6.504 |
| VASP | supercell | pbesol | 420 eV | 88 | one point | +1 | −627.77757 | 1.980 2.044 6.505 6.760; 2.012 2.170 2.265 2.372 |
| VASP | supercell | pbesol | 420 eV | 88 | one point |  | −625.50646 | 2.114 2.205 6.494 6.754; 2.191 2.283 2.376 6.503 |
| VASP | supercell | pbesol | 420 eV | 88 | one point |  | −625.50661 | 2.116 2.218 6.497 6.752; 2.198 2.287 2.387 6.506 |
| VASP | supercell | r2scan+rvv10 | 420 eV | 88 | one point |  | −1253.67779 | 2.136 2.246 6.797 7.077 |
| VASP | supercell | r2scan+rvv10 | 420 eV | 88 | one point | -1 | −1251.78984 | 2.201 2.301 6.803 7.047 |
| VASP | supercell | r2scan+rvv10 | 420 eV | 88 | one point | +1 | −1256.47870 | 1.977 2.126 6.841 6.991; 2.021 2.172 2.584 2.704 |
| VASP | supercell | r2scan+rvv10 | 420 eV | 88 | one point |  | −1254.12715 | 1.945 2.130 6.823 7.024; 2.134 2.209 2.376 6.830 |
| VASP | supercell distorted for a carrier | pbesol | 420 eV | 88 | one point | -1 | −622.40029 | 2.580 3.574 6.514 6.691 |
| VASP | supercell distorted for a carrier | pbesol | 420 eV | 88 | one point | -1 | −622.41207 | 2.587 3.562 6.520 6.688 |
| VASP | supercell distorted for a carrier | pbesol | 420 eV | 88 | one point | -1 | −622.44228 | 2.603 3.499 6.526 6.665 |
| VASP | supercell distorted for a carrier | pbesol | 420 eV | 88 | one point | -1 | −622.43309 | 2.601 3.509 6.514 6.660 |
| VASP | supercell distorted for a carrier | r2scan+rvv10 | 420 eV | 88 | one point | -1 | −1251.06139 | 2.503 3.516 6.796 6.927 |
| VASP | supercell | pbesol | 420 eV | 88 | one point | -1 | −623.10727 | 2.317 2.415 6.485 6.754 |
| VASP | supercell | hse06 | 420 eV | 88 | one point | -1 | −718.74747 | 1.608 1.700 7.151 7.380 |
| VASP | supercell | hse06 | 420 eV | 88 | one point |  | −719.84101 | 1.546 1.657 7.147 7.412 |
| VASP | supercell | hse06 | 420 eV | 88 | one point |  | −720.94111 | 1.527 1.658 7.177 7.426; 1.538 1.667 3.046 7.184 |
